# Adsorption in HSE06 for S248: BaZn3Au5

Its self-consistent runs, the preliminary ones and those for corrections included. Energies and band edges depend on the cutoff and k-points, and different programs and functionals share no zero. A gap that is reported also takes in k-points off these meshes
| Program | Functional | Cutoff (eV) | Cell | Å³/atom | k-points | Energy (eV) | Band edges on its mesh (eV) | Pressure (GPa) | Largest force (eV/Å) |
| --- | --- | --- | --- | --- | --- | --- | --- | --- | --- |
| Our DFT code | r2scan+rvv10 | 500 | Ba2Au10Zn6 | 20.176 | 14 | −163484.26182 |  | −0.316 | 0.0560 |
| Our DFT code | r2scan+rvv10 | 500 | Ba2Au10Zn6 | 20.105 | 58 | −163484.18229 |  | −0.009 | 0.0032 |
| Our DFT code | r2scan+rvv10 | 500 | Ba2Au10Zn6 | 20.105 | 136 | −163484.18092 |  | 0.016 | 0.0252 |
| Our DFT code | r2scan+rvv10 | 500 | Au10Zn6Ba2 | 53.844 | 18 | −163478.82399 |  | −0.738 | 0.3932 |
| Our DFT code | r2scan+rvv10 | 500 | Au10Zn6Ba2 | 53.844 | 18 | −163478.84796 |  | −0.687 | 0.3898 |
| Our DFT code | r2scan+rvv10 | 500 | Au10Zn6Ba2 | 53.844 | 18 | −163478.87993 |  | −0.582 | 0.3025 |
| Our DFT code | r2scan+rvv10 | 500 | Au10Zn6Ba2C1O1 | 48.460 | 7 | −164297.35221 |  | −0.608 | 0.3598 |
| Our DFT code | r2scan+rvv10 | 500 | Au10Zn6Ba2 | 53.844 | 7 | −163478.96307 |  | −0.561 | 0.3557 |
| Our DFT code | r2scan+rvv10 | 500 | Au10Zn6Ba2C1O1 | 48.460 | 7 | −164297.16606 |  | −0.763 | 0.4864 |
| Our DFT code | r2scan+rvv10 | 500 | Au10Zn6Ba2 | 53.844 | 7 | −163478.91925 |  | −0.666 | 0.4005 |
| Our DFT code | r2scan+rvv10 | 500 | Au10Zn6Ba2C1O1 | 48.460 | 7 | −164297.22681 |  | −0.611 | 0.3530 |
| Our DFT code | r2scan+rvv10 | 500 | Au10Zn6Ba2C1O1 | 48.460 | 7 | −164297.03368 | 2.7089 2.7431 | −0.570 | 0.5503 |
| Our DFT code | r2scan+rvv10 | 500 | Au10Zn6Ba2C1O1 | 48.460 | 7 | −164297.15837 |  | −0.698 | 0.4051 |
| Our DFT code | r2scan+rvv10 | 500 | Au10Zn6Ba2C1O1 | 48.460 | 11 | −164297.29449 |  | −0.644 | 0.3150 |
| Our DFT code | r2scan+rvv10 | 500 | Au10Zn6Ba2 | 53.844 | 11 | −163478.95740 |  | −0.584 | 0.2882 |
| Our DFT code | r2scan+rvv10 | 500 | Au10Zn6Ba2C1O1 | 48.460 | 11 | −164297.22290 |  | −0.588 | 0.3078 |
| Our DFT code | r2scan+rvv10 | 500 | Au10Zn6Ba2C1O1 | 48.460 | 11 | −164297.13422 |  | −0.788 | 0.4004 |
| Our DFT code | r2scan+rvv10 | 500 | Au10Zn6Ba2 | 53.844 | 11 | −163478.91906 |  | −0.688 | 0.4247 |
| Our DFT code | r2scan+rvv10 | 500 | Au10Zn6Ba2C1O1 | 48.460 | 26 | −164297.22811 |  | −0.636 | 0.3088 |
| Our DFT code | r2scan+rvv10 | 500 | Au10Zn6Ba2 | 53.844 | 26 | −163478.86646 |  | −0.575 | 0.2938 |
| Our DFT code | r2scan+rvv10 | 500 | O1C1 | 975.000 | 1 | −817.71846 | −9.3263 −1.5222 | 0.000 | 0.0030 |
| Our DFT code | hse06+d4 | 420 | Au10Zn6Ba2 | 53.844 | 7 | −163354.31206 |  |  | 0.3931 |
| Our DFT code | hse06+d4 | 420 | Au10Zn6Ba2C1O1 | 48.460 | 7 | −164171.19639 |  |  | 0.9647 |
| Our DFT code | r2scan+rvv10 | 500 | Au10Zn6Ba2C1O1 | 48.460 | 7 | −164297.35647 |  |  | 0.3456 |
| Our DFT code | r2scan+rvv10 | 500 | Au10Zn6Ba2C1O1 | 48.460 | 26 | −164297.22811 |  |  | 0.3088 |
| Our DFT code | r2scan+rvv10 | 500 | Au10Zn6Ba2 | 53.844 | 7 | −163478.96307 |  |  | 0.3557 |
| Our DFT code | r2scan+rvv10 | 500 | Au10Zn6Ba2 | 53.844 | 26 | −163478.86646 |  |  | 0.2938 |
| Our DFT code | hse06+d4 | 420 | Au10Zn6Ba2C1O1 | 48.460 | 7 | −164171.10787 |  |  | 0.7812 |
| Our DFT code | r2scan+rvv10 | 500 | Au10Zn6Ba2C1O1 | 48.460 | 7 | −164297.24905 |  |  | 0.3480 |
| Our DFT code | r2scan+rvv10 | 500 | Au10Zn6Ba2C1O1 | 48.460 | 26 | −164297.14408 |  |  | 0.3150 |
| Our DFT code | hse06+d4 | 420 | O1C1 | 975.000 | 1 | −816.33502 | −10.2184 −1.0442 |  | 0.5041 |
